# Charges and bonding: Ca3Cr2Ga2O3F18, polymorph S16

The nominal charges in Ca3Cr2Ga2O3F18 are Ca +2, Cr +6, Ga +3, O -2 and F -1.

Charges and bonding of Ca3Cr2Ga2O3F18 in polymorph S16
Structure: S16 (P1), 28 atoms
Spins: parallel, the lowest order found in this cell; U − J: Cr 2.2 eV, as calculated in VASP for this composition, chosen within the range tried to match HSE06's moment
Method: Bader basins of the density in r²SCAN+U with rVV10, by critic2

Bader charges (e) and basin volumes (Å³), as each element's mean (± is the change with lighter settings and to HSE06, and at least 0.01)
Ca: +1.71 ± 0.02, nominal charge +2, volume 12.0, sites from +1.69 to +1.72
Cr: +2.19 ± 0.01, nominal charge +6, volume 6.9, sites from +2.08 to +2.30
Ga: +2.19 ± 0.02, nominal charge +3, volume 6.7
O: -0.16 ± 0.01, nominal charge -2, volume 16.1, sites from -0.48 to +0.04
F: -0.74 ± 0.01, nominal charge -1, volume 14.7, sites from -0.80 to -0.63
Nominal charges are assumed with the formula, for every polymorph alike, and need not be this structure's oxidation states

Hirshfeld charges (e), as each element's mean
Ca +0.39, Cr +0.76, Ga +0.57, O +0.01, F -0.21

Least density on the line between neighbours (e/Å³), as a mean, with their mean distance and the ELF there
O–O: 3.75 at 1.21 Å, ELF 0.82
Cr–O: 2.21 at 1.53 Å, ELF 0.39
Cr–F: 0.67 at 1.90 Å, ELF 0.13
Ga–F: 0.63 at 1.91 Å, ELF 0.16
Ca–F: 0.23 at 2.34 Å, ELF 0.05

Range of the smooth density's electrostatic energy at the nuclei, among each element's sites (eV; not core levels: no exchange, correlation or one-centre terms)
Ca 0.26, Cr 2.99, Ga 0.25, O 0.39, F 1.65

Moments of 0.1 μB or more, in spheres (radii O 0.55 Å, Cr 0.70 Å; the spin outside is missed, so projected moments can be larger)
Cr +2.01, +0.96; O +0.56, +0.60, -0.23

Wall time and hardware
r²SCAN+rVV10+U, self-consistent (for the charges), in VASP at 600 eV, 28 atoms of S16 (P1), 10 k-points, 144 bands: 580 s on 16 CPU cores (AMD EPYC)
r²SCAN+rVV10+U, ELF of converged orbitals (for the charges), in VASP at 600 eV, 28 atoms of S16 (P1), 10 k-points, 144 bands: 9 s on 16 CPU cores (AMD EPYC)
r²SCAN+U, self-consistent (for the charges' error bars), in VASP at 500 eV, 28 atoms of S16 (P1), 4 k-points, 142 bands: 308 s on 16 CPU cores (Intel(R) Xeon(R) Processor @ 2.80GHz)
HSE06, self-consistent from converged r²SCAN+U orbitals (for the charges' error bars), in VASP at 500 eV, 28 atoms of S16 (P1), 4 k-points, 124 bands: 1447 s on 16 CPU cores (Intel(R) Xeon(R) Processor @ 2.80GHz)
Bader basins in critic2, 28 atoms of S16 (P1), grid 120×128×150: 8.5 s with 16 CPU threads (AMD EPYC)
Hirshfeld charges in critic2, 28 atoms of S16 (P1), grid 120×128×150: 14.9 s with 16 CPU threads (AMD EPYC)
